# Charges and bonding: LuTa3SeBr22, polymorph S6

Calculated with VASP (r²SCAN+rVV10, r²SCAN and HSE06).

The nominal charges in LuTa3SeBr22 are Lu +3, Ta +5, Se +4 and Br -1.

Charges and bonding of LuTa3SeBr22 in polymorph S6
Structure: S6 (P1), 27 atoms
Method: Bader basins of the density in r²SCAN with rVV10, by critic2

Bader charges (e) and basin volumes (Å³), as each element's mean (± is the change with lighter settings and to HSE06, and at least 0.01)
Lu: +2.02 ± 0.02, nominal charge +3, volume 14.1
Ta: +2.24 ± 0.04, nominal charge +5, volume 12.5
Se: +0.87 ± 0.05, nominal charge +4, volume 16.1
Br: -0.44 ± 0.01, nominal charge -1, volume 35.7, sites from -0.61 to -0.18
Nominal charges are assumed with the formula, for every polymorph alike, and need not be this structure's oxidation states

Hirshfeld charges (e), as each element's mean
Lu +0.40, Ta +0.42, Se +0.36, Br -0.09

Least density on the line between neighbours (e/Å³), as a mean, with their mean distance and the ELF there
Ta–Br: 0.55 at 2.53 Å, ELF 0.40
Se–Br: 0.45 at 2.62 Å, ELF 0.54
Lu–Br: 0.32 at 2.74 Å, ELF 0.20

Range of the smooth density's electrostatic energy at the nuclei, among each element's sites (eV; not core levels: no exchange, correlation or one-centre terms)
Lu 0.00, Ta 0.03, Se 0.00, Br 0.74

Wall time and hardware
Rough PBE steps, only to start the orbitals (for the charges), in VASP at 600 eV, 27 atoms of S6 (P1), 20 k-points, 140 bands: 316 s on 16 CPU cores (AMD EPYC)
r²SCAN+rVV10, self-consistent (for the charges), in VASP at 600 eV, 27 atoms of S6 (P1), 20 k-points, 140 bands: 501 s on 16 CPU cores (AMD EPYC)
r²SCAN+rVV10, ELF of converged orbitals (for the charges), in VASP at 600 eV, 27 atoms of S6 (P1), 20 k-points, 140 bands: 19 s on 16 CPU cores (AMD EPYC)
Rough PBE steps, only to start the orbitals (for the charges' error bars), in VASP at 500 eV, 27 atoms of S6 (P1), 4 k-points, 137 bands: 75 s on 16 CPU cores (Intel(R) Xeon(R) Processor)
r²SCAN, self-consistent (for the charges' error bars), in VASP at 500 eV, 27 atoms of S6 (P1), 4 k-points, 137 bands: 133 s on 16 CPU cores (Intel(R) Xeon(R) Processor)
HSE06, self-consistent from converged r²SCAN orbitals (for the charges' error bars), in VASP at 500 eV, 27 atoms of S6 (P1), 4 k-points, 128 bands: 736 s on 16 CPU cores (Intel(R) Xeon(R) Processor)
Bader basins in critic2, 27 atoms of S6 (P1), grid 120×120×360: 17.6 s with 16 CPU threads (AMD EPYC)
Hirshfeld charges in critic2, 27 atoms of S6 (P1), grid 120×120×360: 23.4 s with 16 CPU threads (AMD EPYC)
